# A comparison of methods: ZnSb12O19

The nominal charges in ZnSb12O19 are Zn +2, Sb +3 and O -2.

VASP's OUTCAR for polymorph S1, relaxed in r2SCAN+D3(BJ)
  FREE ENERGIE OF THE ION-ELECTRON SYSTEM (eV)
  ---------------------------------------------------
  free  energy   TOTEN  =      -958.59132978 eV
  energy  without entropy=     -958.59132978  energy(sigma->0) =     -958.59132978
 Edisp (eV)   -6.84977
  in kB      -2.03637    -1.99921    -2.02803     0.03349    -0.00325    -0.02870
  external pressure =       -2.02 kB  Pullay stress =        0.00 kB
 VOLUME and BASIS-vectors are now :
 -----------------------------------------------------------------------------
  energy-cutoff  :      600.00
  volume of cell :     1084.82
      direct lattice vectors                 reciprocal lattice vectors
     9.625854534  0.001452010 -0.003771558     0.103878370 -0.009183830 -0.025257658
     0.876322545  9.885305211  0.009739448    -0.000030394  0.101200990 -0.038610199
     3.157576701  4.351793849 11.403978397     0.000034381 -0.000089467  0.087713318
  length of vectors
     9.625855382  9.924076540 12.607899254     0.107298684  0.108316152  0.087713370

VASP's OUTCAR for polymorph S1, relaxed in r2SCAN+D4
  FREE ENERGIE OF THE ION-ELECTRON SYSTEM (eV)
  ---------------------------------------------------
  free  energy   TOTEN  =      -958.00812872 eV
  energy  without entropy=     -958.00812872  energy(sigma->0) =     -958.00812872
  Edisp (eV):   -6.22701
  in kB      -2.28651    -2.20158    -2.31720     0.02530    -0.03738    -0.05677
  external pressure =       -2.27 kB  Pullay stress =        0.00 kB
 VOLUME and BASIS-vectors are now :
 -----------------------------------------------------------------------------
  energy-cutoff  :      600.00
  volume of cell :     1091.80
      direct lattice vectors                 reciprocal lattice vectors
     9.637373550  0.004520068 -0.007158823     0.103748352 -0.009194452 -0.025134423
     0.880516471  9.903871405  0.011596285    -0.000075981  0.101022453 -0.038502127
     3.158742290  4.363321425 11.442313913     0.000064987 -0.000108134  0.087418205
  length of vectors
     9.637377269  9.942942851 12.646848398     0.107144752  0.108110849  0.087418297

VASP's OUTCAR for polymorph S1, relaxed in r2SCAN+rVV10
  FREE ENERGIE OF THE ION-ELECTRON SYSTEM (eV)
  ---------------------------------------------------
  free  energy   TOTEN  =      -933.95770010 eV
  energy  without entropy=     -933.95770010  energy(sigma->0) =     -933.95770010
  in kB      -2.06614    -2.01531    -2.17903    -0.00103    -0.04160    -0.10387
  external pressure =       -2.09 kB  Pullay stress =        0.00 kB
 VOLUME and BASIS-vectors are now :
 -----------------------------------------------------------------------------
  energy-cutoff  :      600.00
  volume of cell :     1077.08
      direct lattice vectors                 reciprocal lattice vectors
     9.616804894 -0.008635874 -0.000682868     0.103974478 -0.009307038 -0.025419195
     0.882869271  9.863574837 -0.000188641     0.000088288  0.101374479 -0.038667251
     3.163099464  4.327883945 11.353696816     0.000006255  0.000001125  0.088074868
  length of vectors
     9.616808796  9.903007965 12.555564864     0.107440442  0.108498613  0.088074868

VASP's OUTCAR for polymorph S4, relaxed in r2SCAN+D3(BJ)
  FREE ENERGIE OF THE ION-ELECTRON SYSTEM (eV)
  ---------------------------------------------------
  free  energy   TOTEN  =      -958.39360402 eV
  energy  without entropy=     -958.39360402  energy(sigma->0) =     -958.39360402
 Edisp (eV)   -6.83786
  in kB      -2.43853    -2.48614    -2.30613    -0.03687     0.06191     0.08709
  external pressure =       -2.41 kB  Pullay stress =        0.00 kB
 VOLUME and BASIS-vectors are now :
 -----------------------------------------------------------------------------
  energy-cutoff  :      600.00
  volume of cell :     1087.19
      direct lattice vectors                 reciprocal lattice vectors
     9.780642179  0.008787811  0.004797461     0.102275148 -0.020114700 -0.029152915
     1.917377969  9.737965414  0.007678773    -0.000073931  0.102734953 -0.037462327
     4.075400503  4.167869693 11.421730506    -0.000042909 -0.000060619  0.087589838
  length of vectors
     9.780647303  9.924936657 12.823258353     0.108234465  0.109352192  0.087589869

VASP's OUTCAR for polymorph S4, relaxed in r2SCAN+D4
  FREE ENERGIE OF THE ION-ELECTRON SYSTEM (eV)
  ---------------------------------------------------
  free  energy   TOTEN  =      -957.82299548 eV
  energy  without entropy=     -957.82299548  energy(sigma->0) =     -957.82299548
  Edisp (eV):   -6.21636
  in kB      -2.93564    -3.04289    -2.80452    -0.00724     0.03961     0.15507
  external pressure =       -2.93 kB  Pullay stress =        0.00 kB
 VOLUME and BASIS-vectors are now :
 -----------------------------------------------------------------------------
  energy-cutoff  :      600.00
  volume of cell :     1096.17
      direct lattice vectors                 reciprocal lattice vectors
     9.802999380  0.012752950  0.014609743     0.102079132 -0.020088239 -0.029123346
     1.925685562  9.758778179  0.018392266    -0.000077668  0.102557675 -0.037408807
     4.097804890  4.188371269 11.474071964    -0.000129851 -0.000138816  0.087250064
  length of vectors
     9.803018562  9.946977164 12.883663541     0.108036363  0.109167310  0.087250271

VASP's OUTCAR for polymorph S4, relaxed in r2SCAN+rVV10
  FREE ENERGIE OF THE ION-ELECTRON SYSTEM (eV)
  ---------------------------------------------------
  free  energy   TOTEN  =      -933.76075261 eV
  energy  without entropy=     -933.76075261  energy(sigma->0) =     -933.76075261
  in kB      -2.24136    -2.32840    -2.37963     0.02553    -0.00415    -0.02348
  external pressure =       -2.32 kB  Pullay stress =        0.00 kB
 VOLUME and BASIS-vectors are now :
 -----------------------------------------------------------------------------
  energy-cutoff  :      600.00
  volume of cell :     1081.94
      direct lattice vectors                 reciprocal lattice vectors
     9.774794525 -0.003919153 -0.015593513     0.102249037 -0.020121914 -0.029359082
     1.911386492  9.723691325 -0.007556472    -0.000018683  0.102816092 -0.037552603
     4.083473073  4.154934913 11.373855380     0.000140171  0.000040721  0.087855735
  length of vectors
     9.774807748  9.909774387 12.778999284     0.108266859  0.109459340  0.087855856

VASP's OUTCAR for polymorph F3, relaxed in r2SCAN+D3(BJ)
  FREE ENERGIE OF THE ION-ELECTRON SYSTEM (eV)
  ---------------------------------------------------
  free  energy   TOTEN  =      -958.47847627 eV
  energy  without entropy=     -958.47847627  energy(sigma->0) =     -958.47847627
 Edisp (eV)   -7.05412
  in kB      -2.18023    -2.15917    -2.22596     0.06954    -0.07445    -0.03268
  external pressure =       -2.19 kB  Pullay stress =        0.00 kB
 VOLUME and BASIS-vectors are now :
 -----------------------------------------------------------------------------
  energy-cutoff  :      600.00
  volume of cell :     1054.43
      direct lattice vectors                 reciprocal lattice vectors
     9.637469310  0.003334829 -0.000822420     0.103763610 -0.011621893 -0.024502822
     1.105912840  9.837875125  0.017091014    -0.000038607  0.101721692 -0.039939393
     3.117581051  4.370840695 11.129086261     0.000007727 -0.000157074  0.089914161
  length of vectors
     9.637469922  9.899854660 12.356379769     0.107248979  0.109281559  0.089914298

VASP's OUTCAR for polymorph F3, relaxed in r2SCAN+D4
  FREE ENERGIE OF THE ION-ELECTRON SYSTEM (eV)
  ---------------------------------------------------
  free  energy   TOTEN  =      -957.86940149 eV
  energy  without entropy=     -957.86940149  energy(sigma->0) =     -957.86940149
  Edisp (eV):   -6.39935
  in kB      -1.70085    -1.78891    -1.89989     0.06466    -0.08303    -0.11486
  external pressure =       -1.80 kB  Pullay stress =        0.00 kB
 VOLUME and BASIS-vectors are now :
 -----------------------------------------------------------------------------
  energy-cutoff  :      600.00
  volume of cell :     1061.44
      direct lattice vectors                 reciprocal lattice vectors
     9.655900668 -0.001207034 -0.005029916     0.103549469 -0.011533273 -0.024392033
     1.103388795  9.859825671  0.022108084    -0.000008094  0.101512039 -0.039898405
     3.116651908  4.385511893 11.157263753     0.000046698 -0.000206345  0.089695772
  length of vectors
     9.655902054  9.921396972 12.386717407     0.107006917  0.109071430  0.089696022

VASP's OUTCAR for polymorph F3, relaxed in r2SCAN+rVV10
  FREE ENERGIE OF THE ION-ELECTRON SYSTEM (eV)
  ---------------------------------------------------
  free  energy   TOTEN  =      -933.88228526 eV
  energy  without entropy=     -933.88228526  energy(sigma->0) =     -933.88228526
  in kB      -1.57630    -1.54438    -1.80473     0.01011    -0.09645    -0.11090
  external pressure =       -1.64 kB  Pullay stress =        0.00 kB
 VOLUME and BASIS-vectors are now :
 -----------------------------------------------------------------------------
  energy-cutoff  :      600.00
  volume of cell :     1046.92
      direct lattice vectors                 reciprocal lattice vectors
     9.626071745 -0.003966137  0.016364112     0.103921280 -0.011702045 -0.024450534
     1.105258396  9.817864259 -0.001194951     0.000109880  0.101837913 -0.039954109
     3.096299240  4.344078880 11.081016750    -0.000153456  0.000028263  0.090276226
  length of vectors
     9.626086471  9.879881384 12.298252824     0.107398319  0.109395171  0.090276360

VASP's OUTCAR for polymorph S153, relaxed in r2SCAN+D3(BJ)
  FREE ENERGIE OF THE ION-ELECTRON SYSTEM (eV)
  ---------------------------------------------------
  free  energy   TOTEN  =      -957.72315448 eV
  energy  without entropy=     -957.72315448  energy(sigma->0) =     -957.72315448
 Edisp (eV)   -6.58394
  in kB      -2.31357    -2.41453    -2.27853     0.06167    -0.03750    -0.07045
  external pressure =       -2.34 kB  Pullay stress =        0.00 kB
 VOLUME and BASIS-vectors are now :
 -----------------------------------------------------------------------------
  energy-cutoff  :      600.00
  volume of cell :     1128.76
      direct lattice vectors                 reciprocal lattice vectors
     7.087628356 -0.004648166 -0.002255944     0.141086888 -0.004056432 -0.004305976
     0.223900385  7.787813667 -0.000308561     0.000081706  0.128403082 -0.007863582
     0.660096266  1.251901538 20.448945264     0.000015566  0.000001490  0.048901684
  length of vectors
     7.087630239  7.791031587 20.497862009     0.141210857  0.128643671  0.048901687

VASP's OUTCAR for polymorph S153, relaxed in r2SCAN+D4
  FREE ENERGIE OF THE ION-ELECTRON SYSTEM (eV)
  ---------------------------------------------------
  free  energy   TOTEN  =      -957.20135443 eV
  energy  without entropy=     -957.20135443  energy(sigma->0) =     -957.20135443
  Edisp (eV):   -6.01496
  in kB      -1.51233    -1.30451    -1.58355    -0.09297    -0.00584    -0.07721
  external pressure =       -1.47 kB  Pullay stress =        0.00 kB
 VOLUME and BASIS-vectors are now :
 -----------------------------------------------------------------------------
  energy-cutoff  :      600.00
  volume of cell :     1137.56
      direct lattice vectors                 reciprocal lattice vectors
     7.113324535 -0.014639695 -0.005465452     0.140570049 -0.003858756 -0.004232514
     0.213733193  7.794726754 -0.007907093     0.000258075  0.128276958 -0.007715249
     0.651487484  1.232480534 20.513528190     0.000037552  0.000048417  0.048744217
  length of vectors
     7.113341699  7.797660519 20.560843441     0.140686683  0.128509025  0.048744255

VASP's OUTCAR for polymorph S153, relaxed in r2SCAN+rVV10
  FREE ENERGIE OF THE ION-ELECTRON SYSTEM (eV)
  ---------------------------------------------------
  free  energy   TOTEN  =      -933.04971392 eV
  energy  without entropy=     -933.04971392  energy(sigma->0) =     -933.04971392
  in kB      -2.28300    -2.21163    -2.35197     0.00445     0.00773    -0.03114
  external pressure =       -2.28 kB  Pullay stress =        0.00 kB
 VOLUME and BASIS-vectors are now :
 -----------------------------------------------------------------------------
  energy-cutoff  :      600.00
  volume of cell :     1118.57
      direct lattice vectors                 reciprocal lattice vectors
     7.062443488 -0.011736703 -0.004603504     0.141583840 -0.004400105 -0.004451227
     0.241111635  7.773108554 -0.014599603     0.000208455  0.128626914 -0.008135382
     0.680477531  1.287378149 20.371918063     0.000032144  0.000091187  0.049080343
  length of vectors
     7.062454741  7.776860842 20.423893795     0.141722115  0.128884099  0.049080439

VASP's OUTCAR for polymorph S144, relaxed in r2SCAN+D3(BJ)
  FREE ENERGIE OF THE ION-ELECTRON SYSTEM (eV)
  ---------------------------------------------------
  free  energy   TOTEN  =      -957.72060729 eV
  energy  without entropy=     -957.72060729  energy(sigma->0) =     -957.72060729
 Edisp (eV)   -6.52903
  in kB      -3.63566    -3.59492    -3.49374     0.09484    -0.00096     0.01917
  external pressure =       -3.57 kB  Pullay stress =        0.00 kB
 VOLUME and BASIS-vectors are now :
 -----------------------------------------------------------------------------
  energy-cutoff  :      600.00
  volume of cell :     1138.04
      direct lattice vectors                 reciprocal lattice vectors
     7.096872297 -0.002591557  0.012818374     0.140898129  0.004374653  0.005874900
    -0.334856192 10.787126841 -0.001587019    -0.000017743  0.092706743  0.028566477
    -0.477606630 -4.580690929 14.865412233    -0.000121498  0.000006125  0.067268234
  length of vectors
     7.096884347 10.792323043 15.562497176     0.141088394  0.097008165  0.067268344

VASP's OUTCAR for polymorph S144, relaxed in r2SCAN+D4
  FREE ENERGIE OF THE ION-ELECTRON SYSTEM (eV)
  ---------------------------------------------------
  free  energy   TOTEN  =      -957.19270504 eV
  energy  without entropy=     -957.19270504  energy(sigma->0) =     -957.19270504
  Edisp (eV):   -5.94887
  in kB      -4.34682    -4.45806    -4.16020     0.01429     0.01139     0.05499
  external pressure =       -4.32 kB  Pullay stress =        0.00 kB
 VOLUME and BASIS-vectors are now :
 -----------------------------------------------------------------------------
  energy-cutoff  :      600.00
  volume of cell :     1150.97
      direct lattice vectors                 reciprocal lattice vectors
     7.128179385  0.000801903  0.028077194     0.140265891  0.004288354  0.005560768
    -0.331157509 10.835868829 -0.003226271    -0.000122668  0.092290832  0.028506846
    -0.449982971 -4.602974834 14.900181243    -0.000264337  0.000011903  0.067108972
  length of vectors
     7.128234727 10.840928419 15.601450672     0.140441562  0.096593235  0.067109493

VASP's OUTCAR for polymorph S144, relaxed in r2SCAN+rVV10
  FREE ENERGIE OF THE ION-ELECTRON SYSTEM (eV)
  ---------------------------------------------------
  free  energy   TOTEN  =      -933.04746490 eV
  energy  without entropy=     -933.04746490  energy(sigma->0) =     -933.04746490
  in kB      -2.78459    -2.75618    -2.53885     0.06045     0.04466    -0.11150
  external pressure =       -2.69 kB  Pullay stress =        0.00 kB
 VOLUME and BASIS-vectors are now :
 -----------------------------------------------------------------------------
  energy-cutoff  :      600.00
  volume of cell :     1119.53
      direct lattice vectors                 reciprocal lattice vectors
     7.051765280  0.002475524  0.011775862     0.141796256  0.004407278  0.006384104
    -0.332555330 10.719462894 -0.013870561    -0.000080436  0.093322702  0.028549360
    -0.526132609 -4.532663269 14.814975228    -0.000112784  0.000083870  0.067520924
  length of vectors
     7.051775547 10.724629139 15.501785151     0.142008306  0.097592004  0.067521070

VASP's OUTCAR for polymorph S305, relaxed in r2SCAN+D3(BJ)
  FREE ENERGIE OF THE ION-ELECTRON SYSTEM (eV)
  ---------------------------------------------------
  free  energy   TOTEN  =      -478.75543980 eV
  energy  without entropy=     -478.75543980  energy(sigma->0) =     -478.75543980
 Edisp (eV)   -3.29421
  in kB      -2.25850    -2.38415    -2.39020     0.26709     0.02790     0.11417
  external pressure =       -2.34 kB  Pullay stress =        0.00 kB
 VOLUME and BASIS-vectors are now :
 -----------------------------------------------------------------------------
  energy-cutoff  :      600.00
  volume of cell :      564.16
      direct lattice vectors                 reciprocal lattice vectors
     7.161008844 -0.006628436  0.007531000     0.139636490 -0.047293948 -0.033411658
     3.035304770  8.945449927  0.023155312     0.000154181  0.111861000 -0.048151544
     3.393279802  3.790349224  8.816237247    -0.000119685 -0.000253397  0.113582083
  length of vectors
     7.161015872  9.446411256 10.178758975     0.151166814  0.121784557  0.113582428

VASP's OUTCAR for polymorph S305, relaxed in r2SCAN+D4
  FREE ENERGIE OF THE ION-ELECTRON SYSTEM (eV)
  ---------------------------------------------------
  free  energy   TOTEN  =      -478.49717294 eV
  energy  without entropy=     -478.49717294  energy(sigma->0) =     -478.49717294
  Edisp (eV):   -3.00708
  in kB      -2.82964    -2.78682    -3.18292     0.23752     0.16720     0.13770
  external pressure =       -2.93 kB  Pullay stress =        0.00 kB
 VOLUME and BASIS-vectors are now :
 -----------------------------------------------------------------------------
  energy-cutoff  :      600.00
  volume of cell :      569.52
      direct lattice vectors                 reciprocal lattice vectors
     7.181099567  0.001490310  0.015391473     0.139335902 -0.047217234 -0.033435150
     3.053978641  8.986951554  0.035587463     0.000080068  0.111435885 -0.048146922
     3.416711613  3.819181535  8.845164480    -0.000242781 -0.000366186  0.113308017
  length of vectors
     7.181116216  9.491751695 10.222377440     0.150870375  0.121392294  0.113308868

VASP's OUTCAR for polymorph S305, relaxed in r2SCAN+rVV10
  FREE ENERGIE OF THE ION-ELECTRON SYSTEM (eV)
  ---------------------------------------------------
  free  energy   TOTEN  =      -466.41689169 eV
  energy  without entropy=     -466.41689169  energy(sigma->0) =     -466.41689169
  in kB      -1.53765    -1.55261    -1.78228    -0.10231    -0.00653    -0.05775
  external pressure =       -1.62 kB  Pullay stress =        0.00 kB
 VOLUME and BASIS-vectors are now :
 -----------------------------------------------------------------------------
  energy-cutoff  :      600.00
  volume of cell :      558.05
      direct lattice vectors                 reciprocal lattice vectors
     7.139999819  0.016896376  0.026402979     0.139816983  0.048151233  0.033828978
    -3.055607741  8.905897521 -0.047417750    -0.000508297  0.112459428  0.065488143
    -0.363323099 -5.119343914  8.788366755    -0.000422796  0.000462115  0.114038495
  length of vectors
     7.140068628  9.415625192 10.177184090     0.151696176  0.130138688  0.114040215

VASP's OUTCAR for polymorph S380, relaxed in r2SCAN+D3(BJ)
  FREE ENERGIE OF THE ION-ELECTRON SYSTEM (eV)
  ---------------------------------------------------
  free  energy   TOTEN  =      -478.74856661 eV
  energy  without entropy=     -478.74856661  energy(sigma->0) =     -478.74856661
 Edisp (eV)   -3.33625
  in kB      -2.46429    -2.53977    -2.30969     0.01131     0.03551    -0.05269
  external pressure =       -2.44 kB  Pullay stress =        0.00 kB
 VOLUME and BASIS-vectors are now :
 -----------------------------------------------------------------------------
  energy-cutoff  :      600.00
  volume of cell :      556.76
      direct lattice vectors                 reciprocal lattice vectors
     7.122160439 -0.001490620  0.004357457     0.140404593  0.011307182  0.007531826
    -0.578962505  7.196907482 -0.011650165     0.000014755  0.138987682  0.023428358
    -0.435344951 -1.831379635 10.864851467    -0.000056295  0.000144499  0.092062016
  length of vectors
     7.122161928  7.220166938 11.026716374     0.141060379  0.140948444  0.092062146

VASP's OUTCAR for polymorph S380, relaxed in r2SCAN+D4
  FREE ENERGIE OF THE ION-ELECTRON SYSTEM (eV)
  ---------------------------------------------------
  free  energy   TOTEN  =      -478.47705091 eV
  energy  without entropy=     -478.47705091  energy(sigma->0) =     -478.47705091
  Edisp (eV):   -3.04907
  in kB      -1.13966    -1.39202    -1.11315    -0.13077     0.04025    -0.09396
  external pressure =       -1.21 kB  Pullay stress =        0.00 kB
 VOLUME and BASIS-vectors are now :
 -----------------------------------------------------------------------------
  energy-cutoff  :      600.00
  volume of cell :      559.47
      direct lattice vectors                 reciprocal lattice vectors
     7.136522050  0.000657208  0.002137519     0.140120976  0.011246588  0.007566974
    -0.577956308  7.208614063 -0.011696863    -0.000019789  0.138759312  0.023404676
    -0.440169819 -1.834850449 10.877906492    -0.000027555  0.000146996  0.091953133
  length of vectors
     7.136522401  7.231755459 11.040347607     0.140775114  0.140719316  0.091953255

VASP's OUTCAR for polymorph S380, relaxed in r2SCAN+rVV10
  FREE ENERGIE OF THE ION-ELECTRON SYSTEM (eV)
  ---------------------------------------------------
  free  energy   TOTEN  =      -466.41611572 eV
  energy  without entropy=     -466.41611572  energy(sigma->0) =     -466.41611572
  in kB      -1.65293    -1.72081    -1.81631     0.00321    -0.08969    -0.02967
  external pressure =       -1.73 kB  Pullay stress =        0.00 kB
 VOLUME and BASIS-vectors are now :
 -----------------------------------------------------------------------------
  energy-cutoff  :      600.00
  volume of cell :      552.57
      direct lattice vectors                 reciprocal lattice vectors
     7.103988083 -0.008831555 -0.010232956     0.140790513  0.011112399  0.007425561
    -0.567049257  7.180093257  0.006342514     0.000206811  0.139269640  0.023377296
    -0.427897822 -1.817826250 10.833438598     0.000132866 -0.000071040  0.092300123
  length of vectors
     7.104000942  7.202452656 10.993224308     0.141423452  0.141218176  0.092300246

VASP's OUTCAR for ZnSb2O4, relaxed in r2SCAN+D3(BJ)
  FREE ENERGIE OF THE ION-ELECTRON SYSTEM (eV)
  ---------------------------------------------------
  free  energy   TOTEN  =      -382.07509017 eV
  energy  without entropy=     -382.07509017  energy(sigma->0) =     -382.07509017
 Edisp (eV)   -3.06892
  in kB      -1.32842    -1.32842    -2.31980    -0.00000     0.00000     0.00000
  external pressure =       -1.66 kB  Pullay stress =        0.00 kB
 VOLUME and BASIS-vectors are now :
 -----------------------------------------------------------------------------
  energy-cutoff  :      600.00
  volume of cell :      427.33
      direct lattice vectors                 reciprocal lattice vectors
     0.000000000  0.000000000  5.941550563     0.000000000  0.000000000  0.168306234
     8.480737218  0.000000000  0.000000000     0.117914277  0.000000000  0.000000000
     0.000000000  8.480737218  0.000000000     0.000000000  0.117914277  0.000000000
  length of vectors
     5.941550563  8.480737218  8.480737218     0.168306234  0.117914277  0.117914277

VASP's OUTCAR for ZnSb2O4, relaxed in r2SCAN+D4
  FREE ENERGIE OF THE ION-ELECTRON SYSTEM (eV)
  ---------------------------------------------------
  free  energy   TOTEN  =      -381.78643936 eV
  energy  without entropy=     -381.78643936  energy(sigma->0) =     -381.78643936
  Edisp (eV):   -2.77312
  in kB      -0.58373    -0.58373    -3.19022     0.00000    -0.00000     0.00000
  external pressure =       -1.45 kB  Pullay stress =        0.00 kB
 VOLUME and BASIS-vectors are now :
 -----------------------------------------------------------------------------
  energy-cutoff  :      600.00
  volume of cell :      428.47
      direct lattice vectors                 reciprocal lattice vectors
     0.000000000  0.000000000  5.953514412     0.000000000  0.000000000  0.167968015
     8.483429420  0.000000000  0.000000000     0.117876857  0.000000000  0.000000000
     0.000000000  8.483429420  0.000000000     0.000000000  0.117876857  0.000000000
  length of vectors
     5.953514412  8.483429420  8.483429420     0.167968015  0.117876857  0.117876857

VASP's OUTCAR for ZnSb2O4, relaxed in r2SCAN+rVV10
  FREE ENERGIE OF THE ION-ELECTRON SYSTEM (eV)
  ---------------------------------------------------
  free  energy   TOTEN  =      -371.22123289 eV
  energy  without entropy=     -371.22123289  energy(sigma->0) =     -371.22123289
  in kB      -1.08069    -1.08069    -2.08759     0.00000     0.00000    -0.00000
  external pressure =       -1.42 kB  Pullay stress =        0.00 kB
 VOLUME and BASIS-vectors are now :
 -----------------------------------------------------------------------------
  energy-cutoff  :      600.00
  volume of cell :      426.64
      direct lattice vectors                 reciprocal lattice vectors
     0.000000000  0.000000000  5.936139014     0.000000000  0.000000000  0.168459667
     8.477674618  0.000000000  0.000000000     0.117956874  0.000000000  0.000000000
     0.000000000  8.477674618  0.000000000     0.000000000  0.117956874  0.000000000
  length of vectors
     5.936139014  8.477674618  8.477674618     0.168459667  0.117956874  0.117956874

VASP's OUTCAR for Sb2O3, relaxed in r2SCAN+D3(BJ)
  FREE ENERGIE OF THE ION-ELECTRON SYSTEM (eV)
  ---------------------------------------------------
  free  energy   TOTEN  =      -308.18585875 eV
  energy  without entropy=     -308.18585875  energy(sigma->0) =     -308.18585875
 Edisp (eV)   -2.15412
  in kB      -2.62418    -2.62418    -2.62418    -0.00000    -0.00000    -0.00000
  external pressure =       -2.62 kB  Pullay stress =        0.00 kB
 VOLUME and BASIS-vectors are now :
 -----------------------------------------------------------------------------
  energy-cutoff  :      600.00
  volume of cell :      343.99
      direct lattice vectors                 reciprocal lattice vectors
    -0.000000000  5.561230410  5.561230410    -0.089908161  0.089908161  0.089908161
     5.561230410  0.000000000  5.561230410     0.089908161 -0.089908161  0.089908161
     5.561230410  5.561230410 -0.000000000     0.089908161  0.089908161 -0.089908161
  length of vectors
     7.864767469  7.864767469  7.864767469     0.155725503  0.155725503  0.155725503

VASP's OUTCAR for Sb2O3, relaxed in r2SCAN+D4
  FREE ENERGIE OF THE ION-ELECTRON SYSTEM (eV)
  ---------------------------------------------------
  free  energy   TOTEN  =      -308.01245201 eV
  energy  without entropy=     -308.01245201  energy(sigma->0) =     -308.01245201
  Edisp (eV):   -1.96676
  in kB      -2.59392    -2.59392    -2.59392    -0.00000    -0.00000     0.00000
  external pressure =       -2.59 kB  Pullay stress =        0.00 kB
 VOLUME and BASIS-vectors are now :
 -----------------------------------------------------------------------------
  energy-cutoff  :      600.00
  volume of cell :      346.42
      direct lattice vectors                 reciprocal lattice vectors
    -0.000000000  5.574288561  5.574288561    -0.089697545  0.089697545  0.089697545
     5.574288561  0.000000000  5.574288561     0.089697545 -0.089697545  0.089697545
     5.574288561  5.574288561 -0.000000000     0.089697545  0.089697545 -0.089697545
  length of vectors
     7.883234483  7.883234483  7.883234483     0.155360706  0.155360706  0.155360706

VASP's OUTCAR for Sb2O3, relaxed in r2SCAN+rVV10
  FREE ENERGIE OF THE ION-ELECTRON SYSTEM (eV)
  ---------------------------------------------------
  free  energy   TOTEN  =      -300.53126244 eV
  energy  without entropy=     -300.53126244  energy(sigma->0) =     -300.53126244
  in kB      -1.08113    -1.08113    -1.08113    -0.00000     0.00000    -0.00000
  external pressure =       -1.08 kB  Pullay stress =        0.00 kB
 VOLUME and BASIS-vectors are now :
 -----------------------------------------------------------------------------
  energy-cutoff  :      600.00
  volume of cell :      342.59
      direct lattice vectors                 reciprocal lattice vectors
     0.000000000  5.553698309  5.553698309    -0.090030097  0.090030097  0.090030097
     5.553698309 -0.000000000  5.553698309     0.090030097 -0.090030097  0.090030097
     5.553698309  5.553698309 -0.000000000     0.090030097  0.090030097 -0.090030097
  length of vectors
     7.854115470  7.854115470  7.854115470     0.155936703  0.155936703  0.155936703
